# Thermal expansion and heat capacity: Cs8Sr2Mn2HgPb3Br24, polymorph S446

The nominal charges in Cs8Sr2Mn2HgPb3Br24 are Cs +1, Sr +2, Mn +2, Hg +2, Pb +2 and Br -1.

Thermal expansion and heat capacity of polymorph S446, from harmonic phonons in the learned potential
| At 300 K | Value | Error bar | The bar covers |
| --- | --- | --- | --- |
| Volume expansion, first order (10⁻⁶/K) | 25.0 | ±26.0 | supercell, mesh and strain |
| Grüneisen parameter, αBV/Cv | 0.37 | ±0.41 | supercell, mesh and strain |
| Cp (J/(K mol of atoms)) | 24.93 | ±0.63 | supercell, mesh and strain; the expansion's bar |
| Vibrational entropy (J/(K mol of atoms)) | 54.52 | ±0.03 | supercell, mesh and strain |
| Static bulk modulus (GPa) | 16.5 | ±0.5 | supercell, mesh and strain |
| Cp (J/(g K)) | 0.244 | ±0.006 | supercell, mesh and strain; the expansion's bar |
| Debye temperature of the hot limit, from the mean square frequency (K) | 169 | not calculated | nothing |

Linear expansion of S446 at 300 K, to first order (10⁻⁶/K)
| Run | Along a | Along b | Along c | Least principal value | Middle | Greatest |
| --- | --- | --- | --- | --- | --- | --- |
| Main | −20.6 | 10.6 | 51.8 | −38.2 | 8.1 | 55.1 |
| Repeated with other settings | 28.3 | −8.5 | 44.5 | −59.8 | 46.0 | 64.8 |

Against temperature
| T (K) | Volume expansion, first order (10⁻⁶/K) | Volume expansion, quasi-harmonic over volume (10⁻⁶/K) | Cp, first order (J/(g K)) | Bulk modulus, quasi-harmonic over volume (GPa) |
| --- | --- | --- | --- | --- |
| 100 | 19.3 | none | 0.216 | none |
| 200 | 24.1 | none | 0.238 | none |
| 300 | 25.0 | none | 0.244 | none |
| 400 | 25.4 | none | 0.247 | none |

Sources of the error bar on the first-order volume expansion of S446, added in quadrature
| Source | Arithmetic | Change (10⁻⁶/K) |
| --- | --- | --- |
| supercell, mesh and strain | 51.03 − 25.05 | 25.98 |

Limits and warnings
No bar covers anharmonicity beyond the quasi-harmonic level or the functional's error.
The two runs' linear values differ by over half of their range, so the anisotropy isn't resolved.
For S446 the route over volume gave too little to compare with, so the expansion's bar lacks the two theories' difference, which may be its largest part.
For these phonons DFT's structure of S446 was relaxed afresh in the learned potential, which changed it by −1.0% in volume and up to 0.31 Å in an atom's place. The phonons are those of the result, which can differ from the search's structure too.
With the force constants interpolated between the supercell's own wave vectors, S446 has imaginary modes down to 0.21i THz, which are left out of any sum that meets them. At q = (7/17, −7/17, 4/17) in the conventional cell's reciprocal axes, interpolation gives 0.21i THz, and a supercell that holds that wave vector gives 0.21i THz. So the potential has a weak instability there, and values that hang on the lowest modes are unsure.
The potential has no spins, so magnetic order, its heat capacity and its coupling to the lattice are left out.
In S446 50% of the rms force at 300 K isn't harmonic, so its values at that temperature and above are rough.
For Cs in S446 42% of the rms force isn't harmonic at 100 K, so that element's motion is rough from there.
No separate long-range electric term is added to the phonons, so the splitting of longitudinal from transverse optical modes is missing at Γ and rough near it.
Values above room temperature assume that the phase survives.

Wall time and hardware
The relaxation and the phonons at rest, under strain and at each volume, with their tests, in the learned potential, for S446 (40 atoms in the cell): 68 s on one H100 and 20 CPU cores, both shared with up to five other calculations.


